# Phonons of ZrSe2Cl2 in DFT: Zr5Se4Xe12N24Cl12

Calculated with VASP (r²SCAN+rVV10) and phonopy.

## The displacements

| Run | Atom | Displacement (Å) | Energy above the undisplaced cell (meV) | Restoring force over displacement (eV/Å²) | Electronic steps |
| --- | --- | --- | --- | --- | --- |
| 1 | Cl 1 | 0.0012 −0.0153 0.0128 | 1.40 | 6.684 | 10 |
| 2 | Cl 1 | −0.0134 −0.0085 −0.0121 | 1.19 | 5.789 | 9 |
| 3 | Cl 1 | 0.0161 0.0028 −0.0115 | 1.11 | 5.629 | 9 |
| 4 | Cl 9 | 0.0012 −0.0153 0.0128 | 0.62 | 3.561 | 9 |
| 5 | Cl 9 | −0.0134 −0.0085 −0.0121 | 1.06 | 5.507 | 9 |
| 6 | Cl 9 | 0.0161 0.0028 −0.0115 | 0.80 | 3.950 | 9 |
| 7 | Se 17 | 0.0012 −0.0153 0.0128 | 1.27 | 7.282 | 9 |
| 8 | Se 17 | −0.0134 −0.0085 −0.0121 | 3.20 | 14.694 | 9 |
| 9 | Se 17 | 0.0161 0.0028 −0.0115 | 1.15 | 5.550 | 10 |
| 10 | Se 25 | 0.0012 −0.0153 0.0128 | 1.05 | 6.081 | 9 |
| 11 | Se 25 | −0.0134 −0.0085 −0.0121 | 2.98 | 13.894 | 9 |
| 12 | Se 25 | 0.0161 0.0028 −0.0115 | 1.82 | 8.269 | 9 |
| 13 | Zr 33 | 0.0012 −0.0153 0.0128 | 2.63 | 14.127 | 10 |
| 14 | Zr 33 | −0.0134 −0.0085 −0.0121 | 2.39 | 12.571 | 9 |
| 15 | Zr 33 | 0.0161 0.0028 −0.0115 | 2.85 | 13.802 | 9 |
| 16 | Cl 1 | −0.0012 0.0153 −0.0128 | 1.34 | 6.995 | 9 |
| 17 | Cl 1 | 0.0134 0.0085 0.0121 | 1.06 | 5.480 | 9 |
| 18 | Cl 1 | −0.0161 −0.0028 0.0115 | 1.12 | 5.478 | 10 |
| 19 | Cl 9 | −0.0012 0.0153 −0.0128 | 0.82 | 3.670 | 9 |
| 20 | Cl 9 | 0.0134 0.0085 0.0121 | 1.14 | 5.486 | 10 |
| 21 | Cl 9 | −0.0161 −0.0028 0.0115 | 0.78 | 3.902 | 9 |
| 22 | Se 17 | −0.0012 0.0153 −0.0128 | 1.71 | 7.572 | 9 |
| 23 | Se 17 | 0.0134 0.0085 0.0121 | 2.50 | 13.825 | 10 |
| 24 | Se 17 | −0.0161 −0.0028 0.0115 | 1.06 | 5.490 | 9 |
| 25 | Se 25 | −0.0012 0.0153 −0.0128 | 1.37 | 5.981 | 9 |
| 26 | Se 25 | 0.0134 0.0085 0.0121 | 2.42 | 13.069 | 9 |
| 27 | Se 25 | −0.0161 −0.0028 0.0115 | 1.54 | 8.504 | 9 |
| 28 | Zr 33 | −0.0012 0.0153 −0.0128 | 3.00 | 14.047 | 10 |
| 29 | Zr 33 | 0.0134 0.0085 0.0121 | 2.57 | 12.205 | 10 |
| 30 | Zr 33 | −0.0161 −0.0028 0.0115 | 2.80 | 14.333 | 9 |

## The run that the report quotes

```
DAV:   3    -0.576150534151E+03   -0.10868E-01   -0.34828E-01  3808   0.127E+00    0.934E-01
DAV:   4    -0.576151538975E+03   -0.10048E-02   -0.49049E-02  4192   0.692E-01    0.367E-01
DAV:   5    -0.576149945216E+03    0.15938E-02   -0.20152E-02  3792   0.430E-01    0.167E-01
DAV:   6    -0.576149243761E+03    0.70146E-03   -0.22466E-03  3656   0.181E-01    0.627E-02
DAV:   7    -0.576149287448E+03   -0.43688E-04   -0.61619E-04  4288   0.608E-02    0.255E-02
DAV:   8    -0.576149290145E+03   -0.26963E-05   -0.53294E-05  4288   0.227E-02    0.112E-02
DAV:   9    -0.576149290351E+03   -0.20599E-06   -0.83513E-06  3240   0.939E-03
   1 F= -.57614929E+03 E0= -.57614929E+03  d E =-.610651E-20
```

```
  FREE ENERGIE OF THE ION-ELECTRON SYSTEM (eV)
  ---------------------------------------------------
  free  energy   TOTEN  =      -576.14929035 eV

  energy  without entropy=     -576.14929035  energy(sigma->0) =     -576.14929035
 POSITION                                       TOTAL-FORCE (eV/Angst)
 -----------------------------------------------------------------------------------
      4.66867     -8.02309     -4.98200        -0.000030     -0.000380      0.004124
      1.43983     -1.91714     -4.96974        -0.000101      0.002998      0.000080
      7.92257     -1.91577     -4.98929        -0.000138     -0.006629     -0.008262
     -1.81407     -8.02446     -4.96244         0.000902      0.004238      0.001120
      1.15568     -8.72220     -1.49033        -0.001629     -0.003398     -0.000437
     -2.07315     -2.61624     -1.47807        -0.000712     -0.010147     -0.000442
      4.40959     -2.61488     -1.49763         0.000037     -0.003090     -0.000313
     -5.32706     -8.72356     -1.47077        -0.002596     -0.006287      0.001084
      1.40931     -7.16105     -4.96820        -0.000014     -0.005402      0.000056
     -1.21128     -8.73500      1.48690         0.002829     -0.001445     -0.003188
      4.66321     -1.05373     -4.97550         0.002115     -0.007287     -0.000998
     -5.07343     -7.16241     -4.94865        -0.000084     -0.005693     -0.001524
      3.80679     -1.90434     -7.94696        -0.000607      0.006153      0.001408
      1.18621     -3.47828     -1.49186        -0.003171      0.003365     -0.000058
      7.66895     -3.47692     -1.51142        -0.000923      0.006120      0.000484
     -2.06770     -9.58560     -1.48456        -0.001514      0.000712     -0.002528
      1.98552     -2.96056    -10.77496         0.008777      0.000174      0.015168
     -0.63506     -4.53450     -4.31986         0.009145      0.000366      0.016689
      5.84768     -4.53314     -4.33941         0.016210      0.001316      0.015442
      3.22709     -6.10709      2.11569         0.002637     -0.000315      0.009965
      3.23058     -6.10483     -2.14021        -0.008077     -0.000117     -0.016515
      0.60999     -7.67878      4.31489        -0.008532     -0.000469     -0.015308
     -0.63158     -4.53225     -8.57575        -0.008799     -0.000348     -0.015277
     -3.25216     -6.10619     -2.12065        -0.208439      0.007464     -0.145869
     -1.33771     -6.12177     -0.83739         0.262896      0.042600      0.157036
      5.15844     -6.11186     -0.84483         0.001466      0.002584      0.015783
     -5.18645     -4.54064     -7.26081         0.000852      0.002300      0.016004
      1.29629     -4.53927     -7.28037         0.000864      0.002791      0.016264
     -2.56293     -4.52747     -5.61524        -0.001900     -0.002427     -0.016558
      3.91981     -4.52611     -5.63479         0.000453     -0.000915     -0.020541
      1.29923     -6.10006      0.82031        -0.002954     -0.000605     -0.013241
      7.78197     -6.09870      0.80075        -0.002285     -0.003178     -0.016057
     -3.26574     -7.87390      0.00695        -0.047742     -0.043179      0.008064
      3.21700     -7.87254     -0.01261        -0.000134     -0.010103      0.001869
     -0.01183     -1.76658     -0.00035         0.001247     -0.012067      0.000970
     -0.64515     -6.29996     -6.44815        -0.001033     -0.013473     -0.000731
     -0.62149     -2.76679     -6.44745         0.002147      0.012956     -0.000985
      5.86125     -2.76543     -6.46701        -0.015514      0.016696     -0.002268
      3.24067     -4.33937     -0.01191         0.000387      0.010100      0.000718
      2.60735     -8.87275     -6.45971         0.003964      0.014020     -0.001226
 -----------------------------------------------------------------------------------
    total drift:                                0.000045      0.000037      0.000017
```

## Frequencies at the wave vectors that the supercell holds, in THz

(0.500, 0.500, 0.500): 1.31 1.55 1.62 2.39 2.65 2.70 3.02 3.40 3.45 3.73 3.90 4.12 4.18 4.31 4.41 4.93 5.34 5.85 6.15 6.20 6.44 6.55 7.17 7.37 8.07 8.07 8.16 8.43 9.68 9.79

(0.250, 0.250, 0.250): 1.35 1.66 1.89 2.13 2.29 2.70 3.33 3.35 3.41 3.67 3.77 3.98 4.08 4.34 4.51 5.09 5.28 6.02 6.13 6.18 6.27 6.75 6.98 7.20 8.01 8.14 8.22 8.80 9.60 9.91
